# A molecule's splitting by DFT for S1: CsNa5O3

Its self-consistent runs, the preliminary ones and those for corrections included. Energies and band edges depend on the cutoff and k-points, and different programs and functionals share no zero. A gap that is reported also takes in k-points off these meshes
| Program | Functional | Cutoff (eV) | Cell | Å³/atom | k-points | Energy (eV) | Band edges on its mesh (eV) | Pressure (GPa) | Largest force (eV/Å) |
| --- | --- | --- | --- | --- | --- | --- | --- | --- | --- |
| Our DFT code | r2scan | 500 | Cs2Na10O6 | 15.853 | 10 | −29677.45998 | 4.9284 7.4447 | 0.928 | 0.0290 |
| Our DFT code | r2scan | 500 | Cs2Na10O6 | 15.853 | 10 | −29677.46026 | 4.9274 7.4453 | 0.956 | 0.0057 |
| Our DFT code | r2scan | 500 | Cs2Na10O6 | 15.853 | 25 | −29677.46047 | 4.9273 7.4453 | 0.956 | 0.0062 |
| Our DFT code | r2scan | 500 | Cs2O6Na10 | 27.182 | 6 | −29677.39269 | 2.2079 3.1782 | 0.078 | 0.0014 |
| Our DFT code | r2scan | 500 | O1H2 | 650.000 | 1 | −600.36901 | −7.5530 −0.3188 | −0.000 | 0.0027 |
| Our DFT code | r2scan | 500 | Cs4O13Na20H2 | 25.091 | 5 | −59955.15135 |  | 0.075 | 0.1990 |
| Our DFT code | r2scan | 500 | Cs4O12Na20 | 27.182 | 3 | −59354.78242 | 2.2130 3.2211 | 0.077 | 0.0035 |
| Our DFT code | r2scan | 500 | Cs4O13Na20H2 | 25.091 | 5 | −59955.14862 |  | 0.117 | 0.8553 |
| Our DFT code | r2scan | 500 | Cs4O13Na20H2 | 25.091 | 5 | −59955.16112 |  | 0.084 | 0.3226 |
| Our DFT code | r2scan | 500 | Cs4O13Na20H2 | 25.091 | 5 | −59955.17324 |  | 0.089 | 0.5065 |
| Our DFT code | r2scan | 500 | Cs4O13Na20H2 | 25.091 | 5 | −59955.19534 |  | 0.060 | 0.1851 |
| Our DFT code | r2scan | 500 | Cs4O13Na20H2 | 25.091 | 5 | −59955.21577 |  | 0.060 | 0.1617 |
| Our DFT code | r2scan | 500 | Cs4O13Na20H2 | 25.091 | 5 | −59955.24727 | 2.3785 2.7968 | 0.064 | 0.2197 |
| Our DFT code | r2scan | 500 | Cs4O13Na20H2 | 25.091 | 5 | −59955.28508 | 2.3716 2.8711 | 0.040 | 0.1117 |
| Our DFT code | r2scan | 500 | Cs4O13Na20H2 | 25.091 | 5 | −59955.33524 | 2.3336 3.0216 | 0.046 | 0.2812 |
| Our DFT code | r2scan | 500 | Cs4O13Na20H2 | 25.091 | 5 | −59955.39545 | 2.3049 3.2031 | 0.063 | 0.1540 |
| Our DFT code | r2scan | 500 | Cs4O13Na20H2 | 25.091 | 5 | −59955.48702 | 2.2708 3.2222 | 0.082 | 0.1452 |
| Our DFT code | r2scan | 500 | Cs4O13Na20H2 | 25.091 | 5 | −59955.62547 | 2.2290 3.1166 | 0.127 | 0.2003 |
| Our DFT code | r2scan | 500 | Cs4O13Na20H2 | 25.091 | 5 | −59955.84894 | 2.1661 2.9502 | 0.215 | 0.5553 |
| Our DFT code | r2scan | 500 | Cs4O13Na20H2 | 25.091 | 5 | −59956.63575 | 1.9306 2.4790 | 0.344 | 1.2217 |
| Our DFT code | r2scan | 500 | Cs4O13Na20H2 | 25.091 | 5 | −59955.14903 |  | 0.079 | 0.2020 |
| Our DFT code | r2scan | 500 | Cs4O13Na20H2 | 25.091 | 5 | −59955.14110 |  | 0.105 | 0.1047 |
| Our DFT code | r2scan | 500 | Cs4O13Na20H2 | 25.091 | 5 | −59955.14824 |  | 0.095 | 0.1100 |
| Our DFT code | r2scan | 500 | Cs4O13Na20H2 | 25.091 | 5 | −59955.15873 |  | 0.111 | 0.1283 |
| Our DFT code | r2scan | 500 | Cs4O13Na20H2 | 25.091 | 5 | −59955.17717 |  | 0.085 | 0.2380 |
| Our DFT code | r2scan | 500 | Cs4O13Na20H2 | 25.091 | 5 | −59955.19855 |  | 0.047 | 0.2321 |
| Our DFT code | r2scan | 500 | Cs4O13Na20H2 | 25.091 | 5 | −59955.22543 |  | 0.048 | 0.2308 |
| Our DFT code | r2scan | 500 | Cs4O13Na20H2 | 25.091 | 5 | −59955.25236 |  | 0.083 | 0.1516 |
| Our DFT code | r2scan | 500 | Cs4O13Na20H2 | 25.091 | 5 | −59954.68117 |  | −0.207 | 4.8909 |
| Our DFT code | r2scan | 500 | Cs4O13Na20H2 | 25.091 | 5 | −59954.58601 | 2.3454 2.7675 | −0.091 | 6.1859 |
| Our DFT code | r2scan | 500 | Cs4O13Na20H2 | 25.091 | 5 | −59954.54223 | 2.3160 3.1750 | 0.019 | 7.1823 |
| Our DFT code | r2scan | 500 | Cs4O13Na20H2 | 25.091 | 5 | −59954.83587 | 2.2446 2.9732 | 0.091 | 6.1239 |
| Our DFT code | r2scan | 500 | Cs4O13Na20H2 | 25.091 | 5 | −59955.50230 | 2.1312 2.7309 | 0.186 | 2.6106 |
| Our DFT code | r2scan | 500 | Cs4O13Na20H2 | 25.091 | 5 | −59956.32997 | 1.9398 2.4458 | 0.299 | 1.4400 |
| Our DFT code | r2scan | 500 | Cs4O13Na20H2 | 25.091 | 5 | −59955.28387 | 2.3694 3.0022 | −0.014 | 1.5143 |
| Our DFT code | r2scan | 500 | Cs4O13Na20H2 | 25.091 | 5 | −59955.32143 | 2.3916 2.8980 | 0.147 | 1.5510 |
| Our DFT code | r2scan | 500 | Cs4O13Na20H2 | 25.091 | 5 | −59955.31679 | 2.3919 2.8544 | 0.112 | 0.9092 |
| Our DFT code | r2scan | 500 | Cs4O13Na20H2 | 25.091 | 5 | −59955.20777 | 2.3872 2.8880 | 0.062 | 1.2751 |
| Our DFT code | r2scan | 500 | Cs4O13Na20H2 | 25.091 | 5 | −59955.32209 | 2.3959 2.8408 | 0.116 | 0.3060 |
| Our DFT code | r2scan | 500 | Cs4O13Na20H2 | 25.091 | 5 | −59955.31669 | 2.4042 2.7872 | 0.089 | 0.3509 |
| Our DFT code | r2scan | 500 | Cs4O13Na20H2 | 25.091 | 5 | −59955.31404 | 2.3970 2.8026 | 0.113 | 0.1174 |
| Our DFT code | r2scan | 500 | Cs4O13Na20H2 | 25.091 | 5 | −59955.30820 | 2.4005 2.7779 | 0.100 | 0.1097 |
| Our DFT code | r2scan | 500 | Cs4O13Na20H2 | 25.091 | 5 | −59955.29803 | 2.4135 2.7357 | 0.099 | 0.1845 |
| Our DFT code | r2scan | 500 | Cs4O13Na20H2 | 25.091 | 5 | −59955.30348 | 2.3913 2.8885 | 0.074 | 0.2465 |
| Our DFT code | r2scan | 500 | Cs4O13Na20H2 | 25.091 | 5 | −59955.30149 | 2.3739 2.8524 | 0.065 | 0.0980 |
| Our DFT code | r2scan | 500 | Cs4O13Na20H2 | 25.091 | 5 | −59955.29297 | 2.3739 2.8453 | 0.060 | 0.0946 |
| Our DFT code | r2scan | 500 | Cs4O13Na20H2 | 25.091 | 5 | −59955.28159 | 2.3688 2.8423 | 0.043 | 0.1237 |
| Our DFT code | r2scan | 500 | Cs4O13Na20H2 | 25.091 | 5 | −59955.27104 | 2.3632 2.8487 | 0.047 | 0.0993 |
| Our DFT code | r2scan | 500 | Cs4O13Na20H2 | 25.091 | 4 | −59955.16024 |  | 0.056 | 0.0834 |
| Our DFT code | r2scan | 500 | Cs4O13Na20H2 | 25.091 | 5 | −59955.23374 |  | 0.090 | 0.1761 |
| Our DFT code | r2scan | 500 | Cs4O13Na20H2 | 25.091 | 5 | −59955.22521 |  | 0.064 | 0.2515 |
| Our DFT code | r2scan | 500 | Cs4O13Na20H2 | 25.091 | 5 | −59955.20273 |  | 0.058 | 0.1886 |
| Our DFT code | r2scan | 500 | Cs4O13Na20H2 | 25.091 | 5 | −59957.36575 | 1.9988 2.8302 | 0.371 | 0.0157 |
| Our DFT code | r2scan | 500 | Cs4O13Na20H2 | 25.091 | 5 | −59957.36569 | 1.9941 2.8352 | 0.361 | 0.0289 |
| Our DFT code | r2scan | 500 | Cs4O13Na20H2 | 25.091 | 4 | −59957.36585 | 1.9926 2.8325 | 0.365 | 0.0075 |
| Our DFT code | r2scan | 500 | Cs4O13Na20H2 | 25.091 | 9 | −59957.36947 | 2.0181 2.8236 | 0.365 | 0.0075 |
| Our DFT code | r2scan | 500 | Cs4O12Na20 | 27.182 | 6 | −59354.78710 | 2.2042 3.2095 | 0.078 | 0.0024 |
